# More states and competing phases in DFT: CaSm5Po4P3

DFT here is VASP in r²SCAN+rVV10.

S226, as DFT relaxed it:
P1; a 7.478, b 10.503, c 15.821, α 76.9, β 85.5, γ 89.4
Ca 0.015 0.543 0.881
Ca 0.167 0.830 0.005
Ca 0.176 0.916 0.751
Sm 0.535 0.590 0.755
Sm 0.634 0.782 0.146
Sm 0.064 0.630 0.620
Sm 0.590 0.688 0.443
Sm 0.894 0.253 0.753
Sm 0.339 0.215 0.888
Sm 0.490 0.504 0.006
Sm 0.975 0.454 0.145
Sm 0.349 0.297 0.605
Sm 0.927 0.325 0.459
Sm 0.690 0.860 0.888
Sm 0.824 0.164 0.008
Sm 0.305 0.118 0.142
Sm 0.771 0.965 0.604
Sm 0.779 0.063 0.311
Po 0.777 0.557 0.305
Po 0.975 0.937 0.164
Po 0.718 0.465 0.600
Po 0.946 0.845 0.452
Po 0.129 0.233 0.302
Po 0.300 0.611 0.166
Po 0.535 0.085 0.743
Po 0.240 0.523 0.453
Po 0.429 0.899 0.301
Po 0.627 0.286 0.165
Po 0.396 0.814 0.596
Po 0.566 0.173 0.458
P 0.863 0.751 0.743
P 0.815 0.657 0.019
P 0.207 0.419 0.744
P 0.042 0.146 0.611
P 0.156 0.327 0.018
P 0.011 0.046 0.883
P 0.670 0.371 0.880
P 0.501 0.999 0.015
P 0.361 0.710 0.878
Ca has 6 Po/P at 2.89–3.23 Å; Sm has 6 Po/P at 2.78–3.29 Å.

The relaxation of S226 on the coarser k-mesh, printed by the script:
step    energy/eV  volume/Å³  force/(eV/Å)  pressure/GPa  cycles
   1  -1318.56883   1092.529        1.4468         8.177      12
   2  -1319.03035   1114.506        1.3752         6.911      12
   3  -1320.31557   1141.059        1.1469         4.973      11
   4  -1321.05894   1152.526        1.1865         3.806      12
   5  -1321.54193   1165.279        0.8758         2.802      11
   6  -1322.00864   1179.305        0.6165         1.637      11
   7  -1322.20979   1185.351        0.3932         1.112      11
   8  -1322.28878   1203.271        0.5192         0.377      12
   9  -1322.22028   1210.467        0.4551        -0.137      11
  10  -1322.19383   1214.112        0.4962         -0.24      12
  11   -1322.2339   1208.855        0.4877        -0.117      12
  12  -1322.19729   1209.159        0.5374        -0.077      11
  13  -1322.28818   1209.571        0.4967        -0.036      10
  14  -1322.28637   1203.271        0.5229         0.338      11
  15  -1322.09653   1227.475        0.7496         -0.43      13
  16  -1322.31322   1202.555        0.3884         0.169      10
  17  -1322.18512    1216.28        0.6494        -0.445      11
  18  -1322.18907   1201.254        0.7466         0.338      10
  19  -1322.31301    1207.75        0.4284        -0.007      11
  20  -1322.26835   1208.119        0.4073        -0.014      10
  21  -1322.23586   1212.738        0.5689        -0.035      11
  22   -1322.1176   1205.585        0.7169         0.048      11
  23  -1322.30171   1208.561        0.3656        -0.029      10
  24  -1322.24322   1205.558        0.4487         0.181      11
  25  -1322.31363   1211.117        0.2763        -0.126      11
  26  -1322.27468   1208.324        0.4869         0.023      10
  27  -1322.23354   1204.858        0.5676         0.073      11
  28  -1322.29524   1205.775        0.4246          0.16      12
  29  -1322.30503   1213.025        0.5367        -0.212      12
  30   -1322.2719    1206.33        0.5827         0.083      10
  31  -1322.20481   1206.998        0.4842         0.073      10
  32  -1322.27233   1209.473        0.3933        -0.048      12
  33  -1322.35283   1207.508        0.2629         0.017      10
  34  -1322.25044   1207.563        0.7447         0.038      10
  35  -1322.32306   1209.293        0.3914        -0.008      11
  36  -1322.35819   1204.957        0.2697         0.066      10
  37  -1322.36193   1207.069        0.2976         0.059      10
  38   -1322.3566   1208.134        0.2045         0.016      11
  39  -1322.30592   1207.342        0.4532         -0.05      12
  40  -1322.34451   1205.236        0.3827         0.108      11
  41  -1322.35912   1206.427        0.2421          0.04      10
  42  -1322.37727   1208.567        0.2325        -0.057      10
  43  -1322.38151   1204.564        0.2474         0.148      11
  44  -1322.39005   1207.335        0.2469         0.006      11
  45  -1322.39254   1206.958        0.0968         0.056      10
  46  -1322.39236     1207.8        0.2062         0.017      10
  47   -1322.3965   1206.553        0.1212         0.062      10
  48  -1322.39839   1207.447        0.0692         0.009      13
  49    -1322.399   1207.272        0.0517         0.022      12
  50  -1322.39935   1206.224        0.0495         0.051      12
  51   -1322.3999   1206.418        0.0336          0.05      12

VASP's OSZICAR for S226, on the final 5×4×2 k-mesh:
       N       E                     dE             d eps       ncg     rms          rms(c)
DAV:   1    -0.132235660056E+04   -0.13224E+04   -0.10901E+01 15372   0.129E+01    0.278E+00
DAV:   2    -0.132240523873E+04   -0.48638E-01   -0.10777E+00 20928   0.425E+00    0.309E+00
DAV:   3    -0.132240944319E+04   -0.42045E-02   -0.83267E-02 20484   0.114E+00    0.290E+00
DAV:   4    -0.132240579141E+04    0.36518E-02   -0.52260E-02 19320   0.662E-01    0.676E-01
DAV:   5    -0.132240704617E+04   -0.12548E-02   -0.25268E-02 19872   0.449E-01    0.394E-01
DAV:   6    -0.132240677761E+04    0.26856E-03   -0.23600E-03 18840   0.176E-01    0.255E-01
DAV:   7    -0.132240672136E+04    0.56246E-04   -0.53216E-04 19080   0.830E-02    0.142E-01
DAV:   8    -0.132240677873E+04   -0.57370E-04   -0.17257E-04 15168   0.435E-02    0.185E-02
DAV:   9    -0.132240677960E+04   -0.86503E-06   -0.27396E-05 10908   0.301E-02
   1 F= -.13224068E+04 E0= -.13224042E+04  d E =-.522977E-02

S228, as DFT relaxed it:
P1; a 7.472, b 10.561, c 15.861, α 102.9, β 94.0, γ 90.0
Ca 0.971 0.480 0.875
Ca 0.650 0.789 0.876
Ca 0.785 0.058 0.742
Sm 0.485 0.424 0.752
Sm 0.812 0.164 0.000
Sm 0.407 0.227 0.154
Sm 0.913 0.377 0.600
Sm 0.397 0.306 0.439
Sm 0.124 0.752 0.747
Sm 0.531 0.500 0.002
Sm 0.976 0.543 0.154
Sm 0.633 0.715 0.611
Sm 0.061 0.670 0.455
Sm 0.333 0.099 0.874
Sm 0.168 0.830 0.004
Sm 0.691 0.878 0.137
Sm 0.254 0.005 0.601
Sm 0.216 0.933 0.304
Po 0.210 0.436 0.301
Po 0.123 0.246 0.740
Po 0.170 0.336 0.011
Po 0.031 0.062 0.158
Po 0.276 0.529 0.594
Po 0.055 0.140 0.454
Po 0.857 0.772 0.304
Po 0.734 0.486 0.446
Po 0.576 0.096 0.302
Po 0.359 0.706 0.158
Po 0.597 0.187 0.592
Po 0.430 0.813 0.448
P 0.793 0.580 0.735
P 0.953 0.849 0.606
P 0.840 0.674 0.017
P 0.996 0.955 0.878
P 0.690 0.372 0.124
P 0.452 0.904 0.736
P 0.318 0.623 0.875
P 0.503 0.003 0.015
P 0.640 0.283 0.870
Ca has 6 Po/P at 2.91–3.24 Å; Sm has 6 Po/P at 2.74–3.33 Å.

The relaxation of S228 on the coarser k-mesh, printed by the script:
step    energy/eV  volume/Å³  force/(eV/Å)  pressure/GPa  cycles
   1  -1318.22881   1090.083        1.3095         8.437      10
   2  -1318.45117     1105.4         1.565         7.719      11
   3  -1319.65282   1125.871        1.3832          6.06      13
   4  -1320.53853   1146.076        0.9299         4.509      11
   5  -1321.22266   1168.534        0.8339         2.837      11
   6  -1321.68908   1185.361        0.4578         1.646      11
   7  -1321.88397   1204.457        0.4557         0.499      12
   8   -1321.9188   1219.939        0.3438        -0.058      11
   9  -1321.86254   1228.314        0.4175        -0.402      11
  10  -1321.94232   1217.879        0.4302        -0.011      11
  11  -1321.96645   1215.131        0.3322         0.029      12
  12   -1321.8364   1215.885        0.6444         0.063      10
  13  -1321.96229   1215.131        0.3313         0.029      12
  14  -1321.81711   1239.593        0.4559         -0.77      11
  15  -1321.86711   1217.567        0.7378         0.159      10
  16  -1321.93626   1215.598        0.5347         0.035      12
  17  -1321.82407   1215.976        0.6254         0.037      10
  18  -1321.85537   1226.941        0.5837        -0.347      11
  19  -1321.89738   1212.392        0.6514         0.245      10
  20   -1321.9298   1217.218        0.4493          0.05      10
  21  -1321.92973   1216.304        0.5357         0.078      11
  22  -1321.82487   1224.939        0.6069        -0.371      10
  23   -1321.9377   1217.757        0.4366         0.042      10
  24  -1321.90755   1211.345        0.5462         0.232      11
  25   -1321.9187   1220.814        0.4682        -0.114      11
  26  -1321.86789   1221.314        0.5388        -0.194      11
  27  -1321.83078   1210.881         0.625         0.431      11
  28  -1321.90617   1224.586        0.3895        -0.371      11
  29  -1321.94717   1212.275        0.4277         0.277      10
  30  -1321.93526   1222.041         0.397        -0.141      11
  31  -1321.90206   1215.045        0.5463         0.046      10
  32  -1321.93151   1220.611        0.5163        -0.062      10
  33  -1321.93029   1217.634        0.4805        -0.031      10
  34  -1321.93621   1214.781        0.4573         0.186      11
  35  -1321.90666   1221.833        0.5044        -0.197      10
  36  -1321.95296   1216.116         0.375         0.043      11
  37  -1321.95454   1218.411        0.3376         0.031      10
  38  -1321.98034    1217.99        0.2497        -0.068      11
  39  -1321.93914   1216.134        0.3637          0.12      10
  40  -1321.95625   1218.657        0.3362        -0.068      10
  41  -1321.97895   1214.337        0.2991         0.149      11
  42  -1321.99701   1217.586        0.2814        -0.035      10
  43  -1322.00217   1216.313        0.1836         0.052      12
  44  -1322.00729   1216.214        0.1914         0.035      10
  45  -1322.01625   1217.561        0.1438        -0.014      10
  46  -1322.01871   1217.204        0.1451         -0.02      12
  47  -1322.02328   1216.448        0.1119         0.044      10
  48  -1322.02252   1217.274        0.1187         0.028      10
  49  -1322.02555   1217.455        0.0851        -0.031      12
  50  -1322.02582    1217.34        0.0616         0.001      11
  51  -1322.02718   1216.571        0.0406         0.022      12
  52  -1322.02733   1216.962        0.0324         0.016      13

VASP's OSZICAR for S228, on the final 5×4×2 k-mesh:
       N       E                     dE             d eps       ncg     rms          rms(c)
DAV:   1    -0.132198878975E+04   -0.13220E+04   -0.10944E+01 15312   0.128E+01    0.273E+00
DAV:   2    -0.132204283068E+04   -0.54041E-01   -0.11188E+00 20796   0.403E+00    0.312E+00
DAV:   3    -0.132204657806E+04   -0.37474E-02   -0.78670E-02 21324   0.106E+00    0.304E+00
DAV:   4    -0.132204228670E+04    0.42914E-02   -0.16735E-02 19248   0.452E-01    0.185E+00
DAV:   5    -0.132203712121E+04    0.51655E-02   -0.82175E-02 18672   0.749E-01    0.101E+00
DAV:   6    -0.132203664034E+04    0.48087E-03   -0.24406E-02 18936   0.444E-01    0.413E-01
DAV:   7    -0.132203674813E+04   -0.10779E-03   -0.15905E-03 18828   0.105E-01    0.343E-01
DAV:   8    -0.132203670102E+04    0.47116E-04   -0.42434E-04 17508   0.858E-02    0.142E-01
DAV:   9    -0.132203669598E+04    0.50419E-05   -0.32935E-04 16896   0.528E-02    0.386E-02
DAV:  10    -0.132203667977E+04    0.16201E-04   -0.11345E-04 13080   0.372E-02    0.217E-02
DAV:  11    -0.132203667704E+04    0.27342E-05   -0.64050E-06  9240   0.157E-02
   1 F= -.13220367E+04 E0= -.13220364E+04  d E =-.596422E-03

S229, as DFT relaxed it:
P1; a 7.544, b 9.745, c 11.503, α 89.7, β 88.8, γ 75.0
Ca 0.223 0.595 0.522
Ca 0.349 0.199 0.397
Sm 0.360 0.664 0.877
Sm 0.599 0.345 0.112
Sm 0.107 0.053 0.655
Sm 0.077 0.544 0.189
Sm 0.637 0.791 0.583
Sm 0.507 0.733 0.270
Sm 0.215 0.138 0.031
Sm 0.953 0.942 0.335
Sm 0.930 0.459 0.792
Sm 0.478 0.286 0.745
Po 0.854 0.172 0.890
Po 0.719 0.620 0.027
Po 0.451 0.965 0.821
Po 0.579 0.033 0.174
Po 0.990 0.763 0.744
Po 0.974 0.261 0.258
Po 0.717 0.111 0.538
Po 0.145 0.834 0.098
P 0.406 0.475 0.305
P 0.293 0.890 0.461
P 0.165 0.320 0.613
P 0.278 0.405 0.961
P 0.855 0.692 0.381
P 0.572 0.541 0.686
Ca has 6 Po/P at 2.92–3.27 Å; Sm has 6 Po/P at 2.76–3.36 Å.

The relaxation of S229 on the coarser k-mesh, printed by the script:
step   energy/eV  volume/Å³  force/(eV/Å)  pressure/GPa  cycles
   1  -878.62857    740.117         0.978         7.496      11
   2  -878.95339    755.003        1.1732         6.207      11
   3  -879.90031    779.355        0.9059          3.71      13
   4  -880.26768    790.915         0.844         2.421      11
   5  -880.55769    801.509        0.7999         1.208      11
   6  -880.66727    805.781        0.5371          0.81      11
   7   -880.7404    813.146         0.575         0.108      12
   8  -880.63822    814.041        0.5931         0.073      11
   9  -880.75219    821.754         0.458        -0.223      12
  10    -880.731    820.056        0.4624         -0.07      11
  11  -880.71854    816.844        0.5837         0.072      11
  12  -880.71465    810.553        0.3679          0.27      12
  13  -880.79481     816.53         0.357        -0.011      12
  14  -880.81668    816.385        0.2172         0.063      10
  15  -880.79289    816.194         0.298          0.05      10
  16  -880.80725    816.343        0.3214             0      10
  17  -880.82102     817.35        0.1842        -0.054      10
  18  -880.80692    816.728         0.302         0.016      11
  19  -880.82279    815.511        0.2029          0.06      10
  20  -880.84019    816.564        0.1604         0.028      11
  21  -880.84135    816.685         0.114         0.014      11
  22  -880.84792    816.572        0.0979        -0.001      11
  23  -880.84932    816.443        0.0439         0.074      11
  24  -880.85004    816.886        0.0246          0.03      11

VASP's OSZICAR for S229, on the final 3×3×2 k-mesh:
       N       E                     dE             d eps       ncg     rms          rms(c)
DAV:   1    -0.880936107373E+03   -0.88094E+03   -0.76286E+00  4752   0.127E+01    0.230E+00
DAV:   2    -0.880947914446E+03   -0.11807E-01   -0.98712E-01  5984   0.436E+00    0.219E+00
DAV:   3    -0.880921617189E+03    0.26297E-01   -0.19564E-01  6288   0.209E+00    0.168E+00
DAV:   4    -0.880925549823E+03   -0.39326E-02   -0.33657E-02  5832   0.933E-01    0.755E-01
DAV:   5    -0.880923228206E+03    0.23216E-02   -0.17071E-02  5864   0.469E-01    0.232E-01
DAV:   6    -0.880923770939E+03   -0.54273E-03   -0.59464E-03  5816   0.281E-01    0.111E-01
DAV:   7    -0.880923768096E+03    0.28433E-05   -0.59007E-04  5320   0.844E-02    0.100E-01
DAV:   8    -0.880923720455E+03    0.47641E-04   -0.60994E-05  3736   0.414E-02    0.583E-02
DAV:   9    -0.880923685151E+03    0.35304E-04   -0.23421E-04  5488   0.732E-02    0.193E-02
DAV:  10    -0.880923675297E+03    0.98536E-05   -0.49952E-05  3832   0.322E-02    0.113E-02
DAV:  11    -0.880923675570E+03   -0.27272E-06   -0.65256E-06  2800   0.175E-02
   1 F= -.88092368E+03 E0= -.88092368E+03  d E =-.132042E-22

S230, as DFT relaxed it:
P1; a 7.470, b 9.794, c 11.540, α 90.2, β 90.1, γ 105.4
Ca 0.781 0.599 0.470
Ca 0.220 0.418 0.530
Sm 0.621 0.705 0.135
Sm 0.361 0.333 0.863
Sm 0.907 0.056 0.348
Sm 0.910 0.537 0.786
Sm 0.385 0.817 0.404
Sm 0.498 0.748 0.726
Sm 0.756 0.097 0.992
Sm 0.048 0.938 0.665
Sm 0.090 0.465 0.204
Sm 0.533 0.265 0.270
Po 0.156 0.174 0.110
Po 0.273 0.613 0.962
Po 0.719 0.412 0.035
Po 0.408 0.025 0.834
Po 0.017 0.768 0.248
Po 0.964 0.236 0.741
Po 0.314 0.118 0.482
Po 0.859 0.823 0.903
P 0.564 0.483 0.683
P 0.717 0.876 0.534
P 0.872 0.333 0.385
P 0.590 0.979 0.202
P 0.146 0.687 0.605
P 0.436 0.544 0.322
Ca has 6 Po/P at 2.96–3.31 Å; Sm has 6 Po/P at 2.75–3.42 Å.

The relaxation of S230 on the coarser k-mesh, printed by the script:
step   energy/eV  volume/Å³  force/(eV/Å)  pressure/GPa  cycles
   1  -878.21981    736.199        1.0985         7.249       8
   2  -878.47982    750.985        1.1782         6.377      13
   3    -879.688    774.624         0.813         3.692      12
   4  -880.02488    784.618         0.728         2.708      12
   5  -880.26848    799.902        0.6043         1.405      11
   6  -880.37052    807.064         0.539         0.636      10
   7   -880.4368    810.243        0.4999          0.26      11
   8  -880.51402    814.614        0.3084        -0.217      10
   9  -880.53934    818.363        0.2393         -0.36      11
  10  -880.49784    813.297         0.457        -0.041      11
  11  -880.54662    812.765        0.2721         0.018      10
  12  -880.51207    812.326        0.3444         0.071      10
  13  -880.48299    814.871         0.459        -0.182      10
  14  -880.53804     814.36        0.2412        -0.129      10
  15  -880.52649    818.061        0.2799        -0.326      11
  16  -880.56131    812.547        0.1821        -0.022      11
  17  -880.56446     814.76        0.1933         -0.11      11
  18  -880.57156    814.978        0.0884        -0.162      11
  19   -880.5736    813.095        0.1005        -0.027      10
  20   -880.5753    813.427        0.0703        -0.058      11
  21  -880.57372    814.678        0.0714        -0.131      11
  22  -880.57641    814.095        0.0352        -0.095      12

VASP's OSZICAR for S230, on the final 3×3×2 k-mesh:
       N       E                     dE             d eps       ncg     rms          rms(c)
DAV:   1    -0.880681586446E+03   -0.88068E+03   -0.76598E+00  4792   0.126E+01    0.231E+00
DAV:   2    -0.880673513974E+03    0.80725E-02   -0.10809E+00  5952   0.435E+00    0.213E+00
DAV:   3    -0.880634722730E+03    0.38791E-01   -0.24415E-01  6344   0.228E+00    0.165E+00
DAV:   4    -0.880641008511E+03   -0.62858E-02   -0.51139E-02  5840   0.107E+00    0.825E-01
DAV:   5    -0.880637786432E+03    0.32221E-02   -0.21685E-02  5792   0.556E-01    0.296E-01
DAV:   6    -0.880638469618E+03   -0.68319E-03   -0.85098E-03  5760   0.339E-01    0.136E-01
DAV:   7    -0.880638489034E+03   -0.19415E-04   -0.90674E-04  5528   0.953E-02    0.131E-01
DAV:   8    -0.880638469266E+03    0.19768E-04   -0.49514E-05  3752   0.290E-02    0.116E-01
DAV:   9    -0.880638395460E+03    0.73806E-04   -0.61748E-04  5672   0.107E-01    0.457E-02
DAV:  10    -0.880638351701E+03    0.43760E-04   -0.21828E-04  4264   0.501E-02    0.322E-02
DAV:  11    -0.880638346799E+03    0.49013E-05   -0.38257E-05  3648   0.256E-02
   1 F= -.88063835E+03 E0= -.88063835E+03  d E =-.996349E-11

S231, as DFT relaxed it:
P1; a 7.421, b 10.524, c 15.931, α 77.1, β 85.3, γ 89.8
Ca 0.011 0.544 0.875
Ca 0.352 0.195 0.874
Ca 0.208 0.906 0.748
Sm 0.532 0.587 0.750
Sm 0.168 0.832 0.000
Sm 0.635 0.797 0.137
Sm 0.084 0.637 0.621
Sm 0.560 0.711 0.467
Sm 0.875 0.244 0.754
Sm 0.512 0.503 0.000
Sm 0.942 0.454 0.151
Sm 0.390 0.285 0.622
Sm 0.913 0.336 0.445
Sm 0.686 0.871 0.876
Sm 0.794 0.155 0.002
Sm 0.103 0.727 0.307
Sm 0.698 0.950 0.618
Sm 0.775 0.076 0.305
Po 0.744 0.566 0.309
Po 0.988 0.957 0.157
Po 0.736 0.468 0.596
Po 0.937 0.858 0.457
Po 0.123 0.238 0.299
Po 0.062 0.121 0.596
Po 0.160 0.316 0.021
Po 0.303 0.605 0.161
Po 0.255 0.510 0.458
Po 0.434 0.906 0.301
Po 0.601 0.273 0.158
Po 0.557 0.171 0.458
P 0.863 0.749 0.740
P 0.824 0.663 0.017
P 0.204 0.416 0.739
P 0.007 0.035 0.879
P 0.548 0.084 0.740
P 0.680 0.370 0.876
P 0.498 0.980 0.005
P 0.357 0.704 0.880
P 0.402 0.782 0.613
Ca has 6 Po/P at 2.92–3.21 Å; Sm has 6 Po/P at 2.76–3.42 Å.

The relaxation of S231 on the coarser k-mesh, printed by the script:
step    energy/eV  volume/Å³  force/(eV/Å)  pressure/GPa  cycles
   1  -1318.34952   1093.037        1.4673         8.047      11
   2  -1318.55593   1115.038        1.5848         6.986      12
   3  -1320.13286   1139.369         1.335         4.952      13
   4  -1320.89039    1154.15        1.0737         3.779      13
   5  -1321.45962   1165.165        0.7696         2.755      11
   6  -1321.83843   1177.748        0.6562          1.76      11
   7  -1322.10581    1191.06        0.3739         0.935      11
   8  -1322.21197   1200.402        0.2703          0.38      11
   9  -1322.11572   1214.919        0.4769        -0.253      11
  10   -1322.1578   1211.312        0.5196        -0.156      10
  11  -1322.21102   1211.459         0.314        -0.103      10
  12  -1322.20663   1211.656        0.3542         -0.09      11
  13  -1322.21702   1209.204        0.2648        -0.033      10
  14  -1322.17604   1211.393        0.3537        -0.149      10
  15  -1322.12876   1208.177         0.554         0.055      11
  16  -1322.21569   1209.204        0.2641        -0.033      12
  17  -1322.06214   1185.147        0.4852          0.88      10
  18  -1322.16974   1210.046        0.4025        -0.084      11
  19  -1322.06293   1216.455        0.5124        -0.243      11
  20   -1322.2016   1204.073        0.3949         0.191      10
  21  -1322.18223   1210.452        0.3905        -0.018      10
  22  -1322.17178   1207.082        0.3749         0.055      12
  23  -1322.13925   1207.589        0.5119        -0.034      11
  24  -1322.16478   1209.522        0.5065          0.02      11
  25  -1322.07569   1206.953         0.703         0.199      10
  26  -1322.14123   1208.677         0.624         0.001      10
  27   -1322.1628   1205.362        0.5939         0.064      10
  28  -1322.18583   1212.797        0.3915        -0.064      10
  29  -1322.17616   1208.542        0.5033         0.018      10
  30  -1322.17709   1204.337        0.5018         0.128      10
  31  -1322.05581   1209.699        0.8784         0.103      10
  32  -1322.15675   1211.104        0.4854        -0.122      10
  33  -1322.13659   1204.861        0.5657         0.205      10
  34  -1322.19103   1209.321        0.3261        -0.028      10
  35  -1322.19257   1207.792        0.4847         0.012      10
  36  -1322.18369   1206.714         0.406         0.138      10
  37  -1322.23857   1208.813        0.3006        -0.024      10
  38  -1322.18329   1208.296        0.4209         0.067      10
  39  -1322.22463   1206.698        0.3174         0.055      11
  40  -1322.22478    1208.79        0.3546          0.06      10
  41  -1322.22518   1209.094        0.3528        -0.026       9
  42  -1322.22761    1204.86        0.2401         0.186      10
  43  -1322.23376   1212.756        0.3048        -0.181      11
  44  -1322.25603   1203.516        0.2028         0.246      10
  45  -1322.23877   1212.574        0.2872        -0.185      10
  46  -1322.26688     1209.9        0.1484        -0.062      10
  47  -1322.26663     1207.8         0.183         0.025      10
  48  -1322.27499   1209.173        0.0887         0.014      10
  49  -1322.27119   1206.175        0.1256         0.106      10
  50  -1322.27765   1208.762        0.0916        -0.014      12
  51  -1322.27765   1208.762        0.0924        -0.009       9
  52  -1322.07898   1184.717        0.4021         0.904      10
  53  -1322.21431   1206.486        0.3951         0.104      11
  54  -1322.22545   1206.425        0.3456         0.109      11
  55   -1322.2474   1208.823        0.2937        -0.032      10
  56  -1322.25128   1209.509        0.2598         -0.01      10
  57  -1322.24705   1205.328         0.226         0.126      11
  58  -1322.26275   1206.275        0.1449          0.07      11
  59   -1322.2701   1207.874        0.1359         0.049      10
  60  -1322.26072   1208.113        0.1909         0.099      10
  61  -1322.27205   1209.149        0.1191         -0.03      11
  62  -1322.26947   1207.749          0.14         0.067      10
  63  -1322.26483   1207.222        0.1517         0.017      10
  64  -1322.26588   1207.655        0.1631         0.085      11
  65  -1322.26046   1208.541        0.1884         0.021      10
  66  -1322.26747   1207.996        0.1651         0.025      10
  67  -1322.26475   1207.287        0.1826         0.069      11
  68  -1322.27002   1208.256         0.147         0.014      10
  69  -1322.26415   1207.731        0.2212         0.014      11
  70  -1322.27506   1207.148        0.1369         0.072      12
  71  -1322.27661   1208.449        0.1002        -0.006      12
  72  -1322.27539   1207.715         0.095         0.066      10
  73  -1322.27709   1207.734        0.0946         0.069      10
  74  -1322.27794   1209.572        0.0965        -0.033      12
  75  -1322.27691    1207.85        0.0868         0.053      11
  76  -1322.27713   1207.929        0.0926         0.113      10
  77  -1322.27686   1210.385        0.0665        -0.077      11
  78  -1322.27807   1207.755        0.0705         0.031      13
  79   -1322.2782   1208.635        0.0639        -0.003      12
  80  -1322.27746   1207.493        0.0738         0.053      11
  81  -1322.27767   1209.315        0.0621        -0.006      11
  82  -1322.27836   1208.304        0.0622        -0.001      12
  83  -1322.27838   1208.661        0.0613         0.001      11
  84  -1322.27822   1207.717        0.0721         0.078      10
  85  -1322.27862   1208.544        0.0756        -0.015      13
  86  -1322.27922   1208.262         0.061          0.03      12
  87  -1322.27955   1208.163        0.0529         0.025      13
  88  -1322.27996    1208.44         0.033        -0.002      14

VASP's OSZICAR for S231, on the final 5×4×2 k-mesh:
       N       E                     dE             d eps       ncg     rms          rms(c)
DAV:   1    -0.132224133734E+04   -0.13222E+04   -0.10887E+01 15096   0.129E+01    0.277E+00
DAV:   2    -0.132228738654E+04   -0.46049E-01   -0.11581E+00 20832   0.420E+00    0.312E+00
DAV:   3    -0.132229066736E+04   -0.32808E-02   -0.73762E-02 20652   0.113E+00    0.294E+00
DAV:   4    -0.132228662861E+04    0.40387E-02   -0.38351E-02 19080   0.689E-01    0.101E+00
DAV:   5    -0.132228550373E+04    0.11249E-02   -0.41315E-02 19272   0.606E-01    0.582E-01
DAV:   6    -0.132228524613E+04    0.25760E-03   -0.64171E-03 18780   0.258E-01    0.392E-01
DAV:   7    -0.132228520319E+04    0.42943E-04   -0.59649E-04 19428   0.896E-02    0.314E-01
DAV:   8    -0.132228504563E+04    0.15756E-03   -0.88542E-04 18708   0.110E-01    0.327E-02
DAV:   9    -0.132228506840E+04   -0.22775E-04   -0.18019E-04 14928   0.445E-02    0.209E-02
DAV:  10    -0.132228506634E+04    0.20684E-05   -0.84385E-06  9240   0.218E-02
   1 F= -.13222851E+04 E0= -.13222838E+04  d E =-.244144E-02

S233, as DFT relaxed it:
P1; a 7.452, b 14.208, c 15.889, α 101.3, β 95.0, γ 99.2
Ca 0.051 0.416 0.128
Ca 0.312 0.149 0.128
Ca 0.554 0.905 0.123
Ca 0.807 0.659 0.123
Sm 0.338 0.684 0.244
Sm 0.276 0.623 0.991
Sm 0.493 0.838 0.863
Sm 0.623 0.969 0.382
Sm 0.916 0.272 0.560
Sm 0.583 0.434 0.241
Sm 0.545 0.387 0.988
Sm 0.716 0.588 0.864
Sm 0.869 0.719 0.383
Sm 0.164 0.018 0.564
Sm 0.841 0.191 0.242
Sm 0.745 0.116 0.993
Sm 0.002 0.361 0.852
Sm 0.122 0.472 0.385
Sm 0.412 0.754 0.557
Sm 0.225 0.538 0.705
Sm 0.018 0.874 0.994
Sm 0.252 0.080 0.850
Sm 0.376 0.220 0.381
Sm 0.085 0.935 0.242
Po 0.084 0.182 0.704
Po 0.095 0.714 0.836
Po 0.001 0.104 0.404
Po 0.542 0.132 0.541
Po 0.332 0.920 0.699
Po 0.250 0.852 0.404
Po 0.788 0.881 0.543
Po 0.599 0.677 0.703
Po 0.149 0.248 0.987
Po 0.616 0.218 0.839
Po 0.507 0.596 0.403
Po 0.027 0.627 0.547
Po 0.808 0.432 0.697
Po 0.856 0.965 0.839
Po 0.747 0.356 0.403
Po 0.305 0.385 0.543
P 0.967 0.567 0.261
P 0.647 0.748 0.986
P 0.430 0.534 0.122
P 0.215 0.314 0.259
P 0.900 0.500 0.984
P 0.679 0.283 0.120
P 0.359 0.476 0.858
P 0.466 0.062 0.260
P 0.928 0.032 0.122
P 0.718 0.814 0.260
P 0.391 0.993 0.982
P 0.180 0.783 0.123
Ca has 6 Po/P at 2.88–3.16 Å; Sm has 6 Po/P at 2.80–3.36 Å.

The relaxation of S233 on the coarser k-mesh, printed by the script:
step    energy/eV  volume/Å³  force/(eV/Å)  pressure/GPa  cycles
   1  -1757.75637   1460.722        1.3669          7.75      10
   2  -1758.29664   1486.153        1.6464         6.756      12
   3  -1759.87479   1517.374        1.1648         4.953      13
   4  -1760.77346   1540.588        0.8728         3.738      13
   5  -1761.39551     1556.5        0.8033         2.837      10
   6  -1761.95085   1578.635        0.5452         1.734      11
   7  -1762.19746   1602.808        0.5084         0.708      11
   8  -1762.22937   1617.303        0.5563         0.105      11
   9  -1762.28185   1622.628        0.3779        -0.159      11
  10  -1762.30716   1626.357        0.2679        -0.292      10
  11   -1762.2616   1620.947        0.4086        -0.077      11
  12  -1762.26744   1612.845        0.4322         0.128      11
  13  -1762.26703   1612.983        0.5992         0.175      12
  14  -1762.31177   1616.984        0.3657         0.042      11
  15  -1762.28035   1615.126        0.3601         0.147      11
  16  -1762.29933   1614.352        0.3521         0.042      11
  17  -1762.28501   1618.801         0.376         0.006      11
  18   -1762.2709   1617.277        0.3603        -0.013      11
  19  -1762.31581   1614.032        0.2951         0.127      10
  20  -1762.33385   1616.982        0.3576        -0.011      10
  21  -1762.32289   1617.262        0.2549         0.031      10
  22  -1762.30635    1618.09        0.4429         0.011      11
  23   -1762.2215   1614.269        0.6072         0.116      12
  24  -1762.36267   1617.099        0.2425         0.045      10
  25  -1762.37832   1616.629        0.1824         0.014      10
  26  -1762.37162   1616.388        0.1694         0.027      11
  27  -1762.37938   1616.439        0.1979         0.014      10
  28  -1762.37759   1615.613        0.2402         0.058      11
  29  -1762.36847   1616.139        0.2273         0.029      10
  30  -1762.35985   1616.906        0.3532         0.037      11
  31  -1762.37488   1615.459        0.1881         0.052      11
  32  -1762.39393   1616.406        0.1079         0.018      11
  33  -1762.38513   1616.225        0.1646         0.044      10
  34  -1762.39876   1615.805        0.0889         0.045      10
  35  -1762.39895   1616.425        0.1131         0.061      10
  36  -1762.40205   1616.918        0.0742         0.008      12
  37  -1762.40276   1616.692        0.0562         0.026      12
  38  -1762.40453   1616.414        0.0333         0.023      13

VASP's OSZICAR for S233, on the final 3×2×2 k-mesh:
       N       E                     dE             d eps       ncg     rms          rms(c)
DAV:   1    -0.176251388052E+04   -0.17625E+04   -0.14174E+01  7590   0.117E+01    0.314E+00
DAV:   2    -0.176256208277E+04   -0.48202E-01   -0.14674E+00 10110   0.379E+00    0.364E+00
DAV:   3    -0.176256854372E+04   -0.64610E-02   -0.10353E-01 10365   0.104E+00    0.350E+00
DAV:   4    -0.176257127936E+04   -0.27356E-02   -0.27573E-02  9075   0.617E-01    0.195E+00
DAV:   5    -0.176256553873E+04    0.57406E-02   -0.65541E-02  9540   0.586E-01    0.111E+00
DAV:   6    -0.176256437314E+04    0.11656E-02   -0.17433E-02  9285   0.356E-01    0.640E-01
DAV:   7    -0.176256422353E+04    0.14961E-03   -0.14194E-03  9435   0.955E-02    0.541E-01
DAV:   8    -0.176256397020E+04    0.25333E-03   -0.30121E-04  8445   0.505E-02    0.356E-01
DAV:   9    -0.176256382144E+04    0.14877E-03   -0.13708E-03  9330   0.123E-01    0.306E-02
DAV:  10    -0.176256382840E+04   -0.69621E-05   -0.13685E-04  6870   0.349E-02
   1 F= -.17625638E+04 E0= -.17625629E+04  d E =-.192438E-02

S234, as DFT relaxed it:
P1; a 7.479, b 10.550, c 15.918, α 77.1, β 85.5, γ 89.7
Ca 0.006 0.551 0.864
Ca 0.350 0.214 0.859
Ca 0.204 0.921 0.733
Sm 0.526 0.592 0.745
Sm 0.137 0.819 0.995
Sm 0.642 0.763 0.159
Sm 0.087 0.641 0.614
Sm 0.564 0.700 0.468
Sm 0.872 0.241 0.745
Sm 0.516 0.514 0.997
Sm 0.954 0.466 0.158
Sm 0.357 0.281 0.614
Sm 0.928 0.319 0.469
Sm 0.687 0.872 0.863
Sm 0.824 0.169 0.995
Sm 0.296 0.113 0.165
Sm 0.722 0.963 0.610
Sm 0.772 0.061 0.316
Po 0.772 0.561 0.315
Po 0.966 0.946 0.157
Po 0.725 0.466 0.598
Po 0.937 0.852 0.455
Po 0.119 0.241 0.305
Po 0.162 0.334 0.014
Po 0.298 0.615 0.156
Po 0.249 0.514 0.456
Po 0.428 0.890 0.305
Po 0.479 0.991 0.015
Po 0.631 0.283 0.158
Po 0.560 0.177 0.455
P 0.862 0.754 0.736
P 0.820 0.664 0.016
P 0.200 0.421 0.737
P 0.041 0.139 0.610
P 0.000 0.036 0.877
P 0.542 0.084 0.737
P 0.681 0.376 0.875
P 0.355 0.710 0.876
P 0.405 0.787 0.609
Ca has 6 Po/P at 2.87–3.24 Å; Sm has 6 Po/P at 2.78–3.39 Å.

The relaxation of S234 on the coarser k-mesh, printed by the script:
step    energy/eV  volume/Å³  force/(eV/Å)  pressure/GPa  cycles
   1  -1316.90385   1098.985        2.7319         8.025       9
   2  -1317.72273   1121.108          2.76          6.61      13
   3  -1318.64227   1140.544        2.6653         5.211      13
   4  -1319.93672   1158.276        1.9429         3.856      11
   5  -1320.60935   1171.414        1.5218         2.895      11
   6  -1321.06783    1183.68        1.2373         2.173      12
   7  -1321.42443   1205.378         0.503         0.912      11
   8   -1321.5166   1216.121        0.4117          0.37      11
   9  -1321.59088   1221.861        0.3251         0.013      11
  10  -1321.57324   1224.863        0.4307        -0.211      10
  11  -1321.57483   1220.424        0.4293        -0.024      10
  12  -1321.59039   1218.895        0.4076         0.072      11
  13  -1321.60708   1220.643        0.3045             0      10
  14  -1321.59826   1220.023        0.2513         0.017      10
  15  -1321.61388   1220.463        0.2953         0.025      11
  16  -1321.62652   1220.034        0.2598          0.04      11
  17  -1321.62214   1221.701        0.2988        -0.029      11
  18  -1321.62111   1220.034        0.2597         0.036      11
  19  -1321.45443   1195.767        0.4204         1.055      10
  20  -1321.59324    1222.08        0.4288        -0.013      13
  21  -1321.50654   1223.011        0.8008        -0.165      10
  22  -1321.52993   1218.203        0.4669         0.171      11
  23  -1321.44059   1218.748        1.0056         0.109      12
  24  -1321.60562   1222.626        0.3407        -0.086      10
  25  -1321.57026   1220.448        0.3479         0.014      10
  26  -1321.52606   1222.435        0.4203        -0.108      10
  27  -1321.55504   1218.845         0.408         0.166      10
  28  -1321.58643   1220.278        0.4037        -0.005      10
  29  -1321.54732   1222.455        0.4931        -0.062      10
  30  -1321.53915   1223.901        0.5575        -0.103      11
  31  -1321.50525   1217.537        0.4266         0.116      10
  32  -1321.56163   1219.125        0.3839          0.15      10
  33  -1321.54425   1223.222        0.3295        -0.145      10
  34  -1321.60957    1221.99        0.3502        -0.027      10
  35  -1321.61864   1220.376        0.2194        -0.014      12
  36   -1321.5854   1217.598         0.381         0.214      11
  37   -1321.5944   1224.182        0.2764        -0.208      11
  38   -1321.6231   1220.163        0.2864         0.029      11
  39  -1321.59317   1217.701        0.3003         0.181      10
  40  -1321.62438   1223.313        0.2154        -0.154      11
  41  -1321.64105   1219.348        0.1231         0.111      10
  42  -1321.64183   1220.763        0.1459        -0.001      10
  43  -1321.64728   1222.497        0.1207         -0.04      10
  44  -1321.64666   1219.911        0.1071         0.047      10
  45   -1321.6499     1219.9        0.0589         0.045      13
  46  -1321.64897   1221.244        0.0839        -0.022      11
  47  -1321.65113   1219.974        0.0417         0.027      11
  48  -1321.65092   1221.238        0.0524        -0.001      11
  49  -1321.65189   1220.589        0.0391         0.009      13

VASP's OSZICAR for S234, on the final 5×4×2 k-mesh:
       N       E                     dE             d eps       ncg     rms          rms(c)
DAV:   1    -0.132160990033E+04   -0.13216E+04   -0.10951E+01 15480   0.130E+01    0.273E+00
DAV:   2    -0.132166472192E+04   -0.54822E-01   -0.11123E+00 20880   0.410E+00    0.312E+00
DAV:   3    -0.132166894036E+04   -0.42184E-02   -0.72367E-02 20736   0.109E+00    0.302E+00
DAV:   4    -0.132166425756E+04    0.46828E-02   -0.28468E-02 19092   0.527E-01    0.147E+00
DAV:   5    -0.132166294023E+04    0.13173E-02   -0.59257E-02 19020   0.633E-01    0.804E-01
DAV:   6    -0.132166208560E+04    0.85464E-03   -0.15958E-02 19272   0.386E-01    0.307E-01
DAV:   7    -0.132166217398E+04   -0.88382E-04   -0.15595E-03 19080   0.116E-01    0.210E-01
DAV:   8    -0.132166219815E+04   -0.24170E-04   -0.17490E-04 16992   0.592E-02    0.726E-02
DAV:   9    -0.132166222552E+04   -0.27371E-04   -0.14123E-04 14496   0.333E-02    0.312E-02
DAV:  10    -0.132166220438E+04    0.21138E-04   -0.41412E-05 12192   0.297E-02    0.159E-02
DAV:  11    -0.132166220698E+04   -0.25967E-05   -0.37571E-06  9144   0.119E-02
   1 F= -.13216622E+04 E0= -.13216616E+04  d E =-.117760E-02

S235, as DFT relaxed it:
P1; a 7.489, b 14.213, c 15.919, α 101.9, β 94.3, γ 99.4
Ca 0.058 0.408 0.126
Ca 0.303 0.166 0.131
Ca 0.807 0.655 0.126
Ca 0.001 0.867 0.999
Sm 0.327 0.680 0.248
Sm 0.275 0.624 0.997
Sm 0.510 0.826 0.851
Sm 0.626 0.967 0.392
Sm 0.888 0.266 0.560
Sm 0.590 0.439 0.246
Sm 0.527 0.373 0.997
Sm 0.747 0.590 0.869
Sm 0.862 0.726 0.388
Sm 0.111 0.995 0.563
Sm 0.836 0.190 0.248
Sm 0.565 0.900 0.132
Sm 0.805 0.133 0.997
Sm 0.986 0.345 0.864
Sm 0.118 0.473 0.388
Sm 0.465 0.777 0.561
Sm 0.196 0.549 0.685
Sm 0.230 0.101 0.851
Sm 0.373 0.218 0.382
Sm 0.092 0.937 0.244
Po 0.067 0.178 0.700
Po 0.109 0.715 0.841
Po 0.000 0.102 0.406
Po 0.510 0.130 0.543
Po 0.335 0.928 0.705
Po 0.366 0.456 0.840
Po 0.249 0.850 0.405
Po 0.602 0.668 0.698
Po 0.617 0.210 0.843
Po 0.506 0.596 0.407
Po 0.048 0.647 0.545
Po 0.810 0.427 0.705
Po 0.399 0.998 0.987
Po 0.868 0.961 0.845
Po 0.741 0.358 0.407
Po 0.283 0.381 0.543
P 0.966 0.566 0.262
P 0.633 0.743 0.988
P 0.431 0.530 0.124
P 0.210 0.316 0.263
P 0.898 0.498 0.988
P 0.683 0.283 0.125
P 0.775 0.878 0.515
P 0.462 0.061 0.258
P 0.153 0.251 0.985
P 0.922 0.032 0.129
P 0.719 0.816 0.258
P 0.193 0.781 0.128
Ca has 6 Po/P at 2.89–3.28 Å; Sm has 6 Po/P at 2.74–3.35 Å.

The relaxation of S235 on the coarser k-mesh, printed by the script:
step    energy/eV  volume/Å³  force/(eV/Å)  pressure/GPa  cycles
   1  -1757.04865   1468.072        1.8673         7.861      10
   2  -1757.63491   1497.623        1.7662         6.763      14
   3  -1758.87272   1518.096        1.7247         5.512      14
   4  -1760.01334   1544.271        1.3898         4.148      13
   5  -1760.84543   1560.328        1.0528         3.075      11
   6   -1761.4775   1574.415         0.713         2.242      10
   7  -1761.83414   1593.309        0.5637         1.446      11
   8  -1762.02799   1613.143        0.4885         0.562      11
   9  -1762.07633   1626.491        0.3427        -0.049      11
  10  -1762.01492   1637.165        0.3077        -0.449      10
  11  -1761.99169   1622.987         0.456         0.041      10
  12  -1762.03412   1628.745        0.6114        -0.018      11
  13  -1762.09626   1623.211        0.3515         0.067      11
  14  -1762.08901   1623.959        0.4277         0.089      11
  15  -1762.10524   1625.712        0.5167        -0.004      11
  16  -1762.08908   1631.021        0.3769        -0.137      10
  17  -1762.06454   1621.746          0.58         0.086      10
  18  -1762.15062   1625.569        0.3096         0.029      10
  19  -1762.12398   1626.588        0.5433        -0.003      10
  20  -1762.05961   1625.746        0.4418         0.009      10
  21  -1762.14875   1625.047        0.3495         0.001      10
  22  -1762.13192   1625.871        0.3132         0.003      10
  23  -1762.13321   1626.939        0.2708        -0.036      10
  24  -1762.08767   1622.548        0.3138         0.069      11
  25  -1762.13348   1627.188        0.3445        -0.022      11
  26   -1762.1546   1626.087        0.2864        -0.029      10
  27  -1762.13063   1623.241        0.3564         0.061      10
  28  -1762.17619   1626.958        0.2556         0.011      11
  29  -1762.18503    1624.62        0.2379         0.016      11
  30  -1762.19865   1625.001         0.153         0.003      10
  31  -1762.19699   1625.945        0.1491          0.02      10
  32  -1762.19823   1625.524        0.1341         0.014      11
  33  -1762.20499   1625.394        0.1321         0.013      10
  34  -1762.20505   1625.855        0.1446         0.012      11
  35  -1762.20926   1624.849        0.0916        -0.007      11
  36  -1762.20995   1625.381        0.0802         0.059      10
  37  -1762.21217     1625.7        0.0471        -0.002      12
  38  -1762.21292   1625.705        0.0295        -0.002      12

VASP's OSZICAR for S235, on the final 3×2×2 k-mesh:
       N       E                     dE             d eps       ncg     rms          rms(c)
DAV:   1    -0.176230952943E+04   -0.17623E+04   -0.14476E+01  7590   0.127E+01    0.318E+00
DAV:   2    -0.176237329275E+04   -0.63763E-01   -0.14773E+00 10275   0.427E+00    0.356E+00
DAV:   3    -0.176238039850E+04   -0.71058E-02   -0.12633E-01 10425   0.121E+00    0.341E+00
DAV:   4    -0.176237720252E+04    0.31960E-02   -0.27222E-02  9810   0.445E-01    0.181E+00
DAV:   5    -0.176237592107E+04    0.12814E-02   -0.55164E-02  9105   0.559E-01    0.756E-01
DAV:   6    -0.176237598415E+04   -0.63078E-04   -0.11898E-02  9600   0.312E-01    0.328E-01
DAV:   7    -0.176237601606E+04   -0.31909E-04   -0.11058E-03  9330   0.824E-02    0.207E-01
DAV:   8    -0.176237605835E+04   -0.42285E-04   -0.13187E-04  7530   0.443E-02    0.681E-02
DAV:   9    -0.176237608121E+04   -0.22864E-04   -0.53672E-05  5940   0.236E-02    0.171E-02
DAV:  10    -0.176237606971E+04    0.11500E-04   -0.93340E-06  4620   0.202E-02
   1 F= -.17623761E+04 E0= -.17623760E+04  d E =-.129385E-03

S236, as DFT relaxed it:
P1; a 7.461, b 9.791, c 11.602, α 89.6, β 89.8, γ 74.4
Ca 0.776 0.404 0.535
Ca 0.222 0.601 0.478
Sm 0.616 0.329 0.876
Sm 0.361 0.669 0.143
Sm 0.916 0.946 0.654
Sm 0.910 0.463 0.220
Sm 0.365 0.177 0.589
Sm 0.500 0.257 0.281
Sm 0.778 0.899 0.043
Sm 0.063 0.053 0.357
Sm 0.076 0.540 0.798
Sm 0.502 0.739 0.710
Po 0.150 0.825 0.896
Po 0.268 0.391 0.044
Po 0.710 0.606 0.968
Po 0.548 0.031 0.824
Po 0.414 0.972 0.185
Po 0.006 0.239 0.760
Po 0.968 0.763 0.274
Po 0.861 0.182 0.108
P 0.563 0.522 0.324
P 0.712 0.127 0.474
P 0.861 0.674 0.618
P 0.143 0.320 0.400
P 0.264 0.908 0.545
P 0.426 0.463 0.682
Ca has 6 Po/P at 2.93–3.29 Å; Sm has 6 Po/P at 2.74–3.46 Å.

The relaxation of S236 on the coarser k-mesh, printed by the script:
step   energy/eV  volume/Å³  force/(eV/Å)  pressure/GPa  cycles
   1  -877.85822    741.471        1.0543         7.516      11
   2  -878.15015    756.371        1.4789         6.306      11
   3  -879.18437    777.329        1.0637         4.077      12
   4  -879.66143    791.101         0.813         2.564      11
   5  -879.95622    801.191        0.6062         1.519      13
   6  -880.11883    805.178        0.5805         0.971      11
   7  -880.17908    814.022        0.5791          0.13      11
   8  -880.21495    819.003         0.394        -0.272      10
   9  -880.22241    818.629        0.3787        -0.142      11
  10   -880.2417    817.904        0.4449        -0.003      10
  11  -880.21974    817.074        0.4563         0.003      10
  12  -880.23859    811.865        0.4133         0.177      10
  13  -880.18895    819.232        0.5378        -0.114      13
  14  -880.19551     817.84        0.5596        -0.135      12
  15    -880.209     814.15        0.5106          0.07      10
  16  -880.18254    815.393        0.5099         0.076      12
  17  -880.17663     816.37        0.5156        -0.002      11
  18  -880.16783    815.481        0.6045             0      11
  19  -880.20478    818.716        0.5375        -0.227      10
  20  -880.17564    812.568        0.7181         0.303      10
  21  -880.28076    815.819        0.3535        -0.035      11
  22  -880.27478    817.396         0.265         -0.08      11
  23  -880.29323    816.506        0.2941         0.035      10
  24  -880.31515    815.885        0.1093          0.04      11
  25   -880.3228     816.35        0.0835        -0.033      10
  26  -880.32438    816.439        0.0683        -0.008      11
  27  -880.32511    815.622        0.0472         0.046      11
  28  -880.32622     816.19        0.0205        -0.006      12

VASP's OSZICAR for S236, on the final 3×3×2 k-mesh:
       N       E                     dE             d eps       ncg     rms          rms(c)
DAV:   1    -0.880475058787E+03   -0.88048E+03   -0.77572E+00  4768   0.128E+01    0.234E+00
DAV:   2    -0.880451893085E+03    0.23166E-01   -0.11486E+00  5960   0.455E+00    0.209E+00
DAV:   3    -0.880402849453E+03    0.49044E-01   -0.29403E-01  6144   0.228E+00    0.157E+00
DAV:   4    -0.880409932729E+03   -0.70833E-02   -0.66994E-02  5832   0.121E+00    0.810E-01
DAV:   5    -0.880407926881E+03    0.20058E-02   -0.20614E-02  5696   0.583E-01    0.240E-01
DAV:   6    -0.880408335157E+03   -0.40828E-03   -0.66569E-03  5728   0.325E-01    0.125E-01
DAV:   7    -0.880408312812E+03    0.22345E-04   -0.85487E-04  6048   0.112E-01    0.957E-02
DAV:   8    -0.880408283664E+03    0.29148E-04   -0.74785E-05  4000   0.364E-02    0.565E-02
DAV:   9    -0.880408243877E+03    0.39786E-04   -0.16997E-04  5240   0.620E-02    0.115E-02
DAV:  10    -0.880408239402E+03    0.44758E-05   -0.44395E-05  3792   0.312E-02
   1 F= -.88040824E+03 E0= -.88040824E+03  d E =-.157248E-11

Further known sources of error: the mesh of k-points or wave vectors.
